# Powder patterns and thermal motion: NaTi3Al3Br4Cl18, polymorph S424

DFT here is VASP in r²SCAN+rVV10.

The nominal charges in NaTi3Al3Br4Cl18 are Na +1, Ti +4, Al +3, Br -1 and Cl -1.

Conventional cell of polymorph S424 in DFT, without thermal expansion
| Space group | a (Å) | b | c | α (°) | β | γ |
| --- | --- | --- | --- | --- | --- | --- |
| P1 | 9.505 | 13.157 | 14.330 | 96.8 | 101.0 | 97.5 |

Its highest X-ray peaks from 2θ = 3.1° to 70°, simulated for a wavelength of 1.5406 Å and lines 0.12° wide, each given by the reflection that adds the most at its top, and how far the learned potential's own cell would shift that
| h k l | d (Å) | 2θ (°) | Peak's height (highest = 100) | Shift in 2θ (°) |
| --- | --- | --- | --- | --- |
| 0 0 1 | 13.913 | 6.35 | 44 | 0.00 |
| 1 −2 0 | 5.725 | 15.46 | 31 | 0.02 |
| 1 2 0 | 4.931 | 17.97 | 33 | −0.03 |
| 0 2 −3 | 4.061 | 21.87 | 32 | 0.00 |
| −1 2 4 | 2.971 | 30.05 | 100 | 0.00 |
| 2 −4 0 | 2.863 | 31.22 | 67 | 0.03 |

Mean square displacements in S424 at 300 K, in the learned potential (Å²)
| Na | Al | Cl | Ti | Br |
| --- | --- | --- | --- | --- |
| 0.0611 | 0.0416 | 0.0745 | 0.0469 | 0.0895 |

Limits and warnings
Texture, absorption, anomalous scattering and diffuse scattering are left out.
No thermal expansion could be calculated for S424, so its cell is the static one, and a warm sample's lines would shift.
With the force constants interpolated between the supercell's own wave vectors, S424 has imaginary modes down to 0.07i THz, which are left out of any sum that meets them. At q = (0, 0, 1/6) in the conventional cell's reciprocal axes, interpolation gives 0.07i THz, and a supercell that holds that wave vector gives 0.14 THz. So that mode is an artefact of the interpolation.
In S424 54% of the rms force at 300 K isn't harmonic, so its values at that temperature and above are rough.
No separate long-range electric term is added to the phonons, so the splitting of longitudinal from transverse optical modes is missing at Γ and rough near it.
